# More states and competing phases in DFT: K6CaPbSe4O12F2

DFT here is VASP in r²SCAN+rVV10.

S2, as DFT relaxed it:
P1; a 7.430, b 8.606, c 14.504, α 78.1, β 81.3, γ 75.7
K 0.378 0.997 0.997
K 0.525 0.320 0.579
K 0.898 0.992 0.740
K 0.056 0.322 0.825
K 0.390 0.005 0.747
K 0.236 0.668 0.898
K 0.385 0.995 0.495
K 0.246 0.676 0.400
K 0.534 0.330 0.083
K 0.883 0.999 0.240
K 0.715 0.676 0.157
K 0.390 0.998 0.240
Ca 0.881 0.998 0.989
Ca 0.885 0.997 0.490
Pb 0.707 0.664 0.665
Pb 0.064 0.333 0.318
Se 0.733 0.644 0.915
Se 0.040 0.341 0.564
Se 0.212 0.661 0.652
Se 0.563 0.338 0.828
Se 0.037 0.348 0.067
Se 0.207 0.659 0.153
Se 0.561 0.335 0.329
Se 0.734 0.650 0.418
O 0.903 0.240 0.525
O 0.160 0.198 0.643
O 0.224 0.349 0.985
O 0.635 0.764 0.817
O 0.045 0.642 0.744
O 0.850 0.765 0.949
O 0.413 0.295 0.767
O 0.669 0.150 0.884
O 0.735 0.381 0.739
O 0.115 0.839 0.584
O 0.545 0.647 0.997
O 0.373 0.719 0.704
O 0.920 0.230 0.030
O 0.135 0.224 0.163
O 0.207 0.359 0.469
O 0.616 0.787 0.336
O 0.039 0.615 0.245
O 0.867 0.756 0.455
O 0.395 0.289 0.275
O 0.653 0.151 0.394
O 0.728 0.354 0.237
O 0.090 0.836 0.092
O 0.563 0.635 0.512
O 0.350 0.722 0.209
F 0.123 0.997 0.877
F 0.653 0.989 0.609
F 0.119 0.008 0.373
F 0.645 0.002 0.104
K has 6 to 10 O/F at 2.49–3.39 Å; Ca has 6 O/F at 2.23–2.35 Å; Pb has 6 O/F at 2.40–2.86 Å; Se has 3 O at 1.67–1.73 Å.

The relaxation of S2 on the coarser k-mesh, printed by the script:
step   energy/eV  volume/Å³  force/(eV/Å)  pressure/GPa  cycles
   1  -592.00604    878.756        0.7194         1.039       9
   2  -591.99822    864.825        0.7278         1.553      12
   3  -592.08558    876.376        0.1442        -0.144      11
   4  -592.07052    873.109        0.2578        -0.223      12
   5  -592.10131    874.507        0.0771         0.082      11
   6  -592.09536    874.982        0.1064         0.005      10
   7  -592.10401    874.647        0.0346        -0.028      11

VASP's OSZICAR for S2, on the final 3×3×2 k-mesh:
       N       E                     dE             d eps       ncg     rms          rms(c)
DAV:   1    -0.592127232791E+03   -0.59213E+03   -0.75220E+00  6765   0.145E+01    0.247E+00
DAV:   2    -0.592119541767E+03    0.76910E-02   -0.71773E-01  8670   0.377E+00    0.237E+00
DAV:   3    -0.592116692169E+03    0.28496E-02   -0.46238E-02  8760   0.972E-01    0.190E+00
DAV:   4    -0.592112000386E+03    0.46918E-02   -0.13096E-02  9030   0.574E-01    0.473E-01
DAV:   5    -0.592111760396E+03    0.23999E-03   -0.82293E-03  9000   0.324E-01    0.318E-01
DAV:   6    -0.592111811391E+03   -0.50995E-04   -0.15050E-03  8055   0.184E-01    0.125E-01
DAV:   7    -0.592111777864E+03    0.33527E-04   -0.17787E-04  8055   0.860E-02    0.527E-02
DAV:   8    -0.592111778047E+03   -0.18314E-06   -0.51202E-05  5625   0.364E-02
   1 F= -.59211178E+03 E0= -.59211178E+03  d E =-.290272E-21

S3, as DFT relaxed it:
Cc; a 11.126, b 9.583, c 17.231, α 90.0, β 107.6, γ 90.0
K 4a 0.589 0.748 0.869
K 4a 0.428 0.221 0.546
K 4a 0.753 0.243 0.209
K 4a 0.993 0.489 0.715
K 4a 0.251 0.272 0.203
K 4a 0.100 0.731 0.874
Ca 4a 0.515 0.516 0.208
Pb 4a 0.420 0.241 0.041
Se 4a 0.834 0.500 0.378
Se 4a 0.661 0.491 0.530
Se 4a 0.357 0.494 0.378
Se 4a 0.187 0.492 0.538
O 4a 0.083 0.049 0.097
O 4a 0.314 0.052 0.082
O 4a 0.668 0.668 0.533
O 4a 0.974 0.486 0.863
O 4a 0.731 0.495 0.782
O 4a 0.834 0.324 0.401
O 4a 0.467 0.520 0.328
O 4a 0.183 0.331 0.030
O 4a 0.562 0.039 0.075
O 4a 0.312 0.469 0.623
O 4a 0.719 0.973 0.806
O 4a 0.354 0.683 0.886
F 4a 0.510 0.251 0.712
F 4a 0.502 0.280 0.203
K has 6 to 9 O/F at 2.52–3.25 Å; Ca has 6 O/F at 2.24–2.35 Å; Pb has 5 O/F at 2.38–2.73 Å; Se has 3 O at 1.67–1.73 Å.

The relaxation of S3 on the coarser k-mesh, printed by the script:
step   energy/eV  volume/Å³  force/(eV/Å)  pressure/GPa  cycles
   1  -591.96102    880.711        0.7078         1.051       9
   2  -591.95088    865.028        0.7211         1.608      12
   3  -592.04882    876.251        0.1638        -0.106      11
   4  -592.03815     876.07        0.2661         -0.37      11
   5  -592.06394    874.494        0.0787         0.106      11
   6  -592.06444    876.837        0.0496        -0.069      12
   7  -592.06915    875.585        0.0317        -0.084      11

VASP's OSZICAR for S3, on the final 3×4×2 k-mesh:
       N       E                     dE             d eps       ncg     rms          rms(c)
DAV:   1    -0.592098703850E+03   -0.59210E+03   -0.75273E+00  9650   0.147E+01    0.251E+00
DAV:   2    -0.592089626742E+03    0.90771E-02   -0.70613E-01 11810   0.381E+00    0.216E+00
DAV:   3    -0.592087260084E+03    0.23667E-02   -0.57554E-02 12450   0.106E+00    0.177E+00
DAV:   4    -0.592084043419E+03    0.32167E-02   -0.11676E-02 12200   0.533E-01    0.547E-01
DAV:   5    -0.592083560915E+03    0.48250E-03   -0.84466E-03 12470   0.316E-01    0.335E-01
DAV:   6    -0.592083654619E+03   -0.93704E-04   -0.12816E-03 11860   0.161E-01    0.181E-01
DAV:   7    -0.592083645410E+03    0.92097E-05   -0.19429E-04 10170   0.906E-02    0.673E-02
DAV:   8    -0.592083651415E+03   -0.60050E-05   -0.50497E-05  6850   0.492E-02
   1 F= -.59208365E+03 E0= -.59208365E+03  d E =-.830003E-14

S5, as DFT relaxed it:
P-1; a 9.568, b 9.919, c 11.132, α 71.6, β 88.5, γ 62.0
K 2i 0.747 0.005 0.247
K 2i 0.419 0.670 0.079
K 1d 0.500 0.000 0.000
K 2i 0.734 0.007 0.755
K 2i 0.891 0.680 0.070
K 2i 0.601 0.333 0.418
K 1b 0.000 0.000 0.500
Ca 1a 0.000 0.000 0.000
Ca 1f 0.500 0.000 0.500
Pb 2i 0.074 0.329 0.415
Se 2i 0.833 0.334 0.157
Se 2i 0.679 0.652 0.823
Se 2i 0.827 0.349 0.673
Se 2i 0.671 0.660 0.347
O 2i 0.884 0.288 0.317
O 2i 0.950 0.153 0.136
O 2i 0.651 0.347 0.156
O 2i 0.627 0.717 0.188
O 2i 0.349 0.653 0.338
O 2i 0.584 0.841 0.372
O 2i 0.906 0.237 0.829
O 2i 0.940 0.222 0.593
O 2i 0.133 0.368 0.180
O 2i 0.592 0.792 0.894
O 2i 0.871 0.609 0.363
O 2i 0.596 0.758 0.667
F 2i 0.237 0.992 0.999
F 2i 0.734 0.001 0.510
K has 6 to 10 O/F at 2.49–3.36 Å; Ca has 6 O/F at 2.23–2.36 Å; Pb has 6 O/F at 2.40–2.84 Å; Se has 3 O at 1.67–1.73 Å.

The relaxation of S5 on the coarser k-mesh, printed by the script:
step   energy/eV  volume/Å³  force/(eV/Å)  pressure/GPa  cycles
   1  -591.94448     883.23        0.7779          1.01       9
   2  -591.95552    866.966         0.775         1.555      11
   3  -592.04804    873.682        0.2524         0.106      13
   4  -592.07292    880.956        0.2743        -0.482      11
   5  -592.08868    876.423        0.1614         0.029      11
   6  -592.07545    872.308        0.2437          0.42      12
   7  -592.10606    876.459        0.0546         0.006      11
   8  -592.10394    875.992        0.0759        -0.024      10
   9   -592.1082    875.469        0.0226         0.035      10

VASP's OSZICAR for S5, on the final 3×3×3 k-mesh:
       N       E                     dE             d eps       ncg     rms          rms(c)
DAV:   1    -0.592142576937E+03   -0.59214E+03   -0.75456E+00  9525   0.143E+01    0.255E+00
DAV:   2    -0.592117400205E+03    0.25177E-01   -0.73410E-01 12015   0.411E+00    0.230E+00
DAV:   3    -0.592113320393E+03    0.40798E-02   -0.58794E-02 12210   0.105E+00    0.178E+00
DAV:   4    -0.592109115350E+03    0.42050E-02   -0.13659E-02 12705   0.587E-01    0.509E-01
DAV:   5    -0.592108174219E+03    0.94113E-03   -0.75074E-03 12885   0.388E-01    0.299E-01
DAV:   6    -0.592108326457E+03   -0.15224E-03   -0.20302E-03 11760   0.174E-01    0.148E-01
DAV:   7    -0.592108229958E+03    0.96499E-04   -0.44995E-04 11625   0.130E-01    0.675E-02
DAV:   8    -0.592108227404E+03    0.25541E-05   -0.99799E-05  8865   0.549E-02
   1 F= -.59210823E+03 E0= -.59210823E+03  d E =-.166690E-23

S6, as DFT relaxed it:
P-1; a 7.258, b 8.628, c 14.885, α 75.7, β 81.2, γ 77.9
K 2i 0.510 0.505 0.748
K 2i 0.994 0.484 0.258
K 1h 0.500 0.500 0.500
K 2i 0.817 0.176 0.672
K 2i 0.658 0.830 0.583
K 1e 0.500 0.500 0.000
K 2i 0.823 0.171 0.181
Ca 1c 0.000 0.500 0.000
Ca 1g 0.000 0.500 0.500
Pb 2i 0.345 0.172 0.908
Se 2i 0.856 0.155 0.421
Se 2i 0.677 0.844 0.837
Se 2i 0.159 0.850 0.072
Se 2i 0.676 0.833 0.338
O 2i 0.107 0.726 0.011
O 2i 0.985 0.845 0.163
O 2i 0.031 0.136 0.332
O 2i 0.201 0.336 0.106
O 2i 0.510 0.150 0.580
O 2i 0.949 0.255 0.484
O 2i 0.649 0.266 0.875
O 2i 0.555 0.786 0.768
O 2i 0.191 0.347 0.615
O 2i 0.501 0.110 0.076
O 2i 0.691 0.301 0.366
O 2i 0.573 0.784 0.254
F 2i 0.233 0.499 0.384
F 2i 0.232 0.493 0.881
K has 6 to 10 O/F at 2.48–3.28 Å; Ca has 6 O/F at 2.23–2.34 Å; Pb has 6 O/F at 2.36–2.81 Å; Se has 3 O at 1.67–1.74 Å.

The relaxation of S6 on the coarser k-mesh, printed by the script:
step   energy/eV  volume/Å³  force/(eV/Å)  pressure/GPa  cycles
   1  -591.89306    882.356        0.7338         1.077      11
   2  -591.88295    867.188        0.7272         1.635      11
   3  -591.98668    879.879        0.0963        -0.121      12
   4  -591.94031     875.68        0.2947        -0.216      12
   5  -591.99594    877.496        0.0674         0.089      11
   6  -591.99371    878.387        0.0486        -0.001      11
   7  -591.99846    878.363          0.04        -0.028      10

VASP's OSZICAR for S6, on the final 4×3×2 k-mesh:
       N       E                     dE             d eps       ncg     rms          rms(c)
DAV:   1    -0.592035648882E+03   -0.59204E+03   -0.74727E+00  9645   0.144E+01    0.253E+00
DAV:   2    -0.592017523530E+03    0.18125E-01   -0.83366E-01 12225   0.424E+00    0.237E+00
DAV:   3    -0.592012232337E+03    0.52912E-02   -0.57241E-02 12285   0.103E+00    0.189E+00
DAV:   4    -0.592005110513E+03    0.71218E-02   -0.15414E-02 12600   0.773E-01    0.530E-01
DAV:   5    -0.592003313616E+03    0.17969E-02   -0.13272E-02 12600   0.467E-01    0.322E-01
DAV:   6    -0.592003448673E+03   -0.13506E-03   -0.36692E-03 11685   0.244E-01    0.171E-01
DAV:   7    -0.592003231191E+03    0.21748E-03   -0.47715E-04 12360   0.146E-01    0.905E-02
DAV:   8    -0.592003181049E+03    0.50142E-04   -0.24724E-04 11520   0.709E-02    0.222E-02
DAV:   9    -0.592003168003E+03    0.13046E-04   -0.56222E-05  8055   0.394E-02
   1 F= -.59200317E+03 E0= -.59200317E+03  d E =-.496295E-25

S7, as DFT relaxed it:
P1; a 5.572, b 8.530, c 9.604, α 88.1, β 88.2, γ 73.5
K 0.387 0.027 0.495
K 0.891 0.006 0.245
K 0.889 0.002 0.747
K 0.211 0.347 0.235
K 0.211 0.332 0.747
K 0.542 0.685 0.267
Ca 0.385 0.009 0.000
Pb 0.539 0.680 0.740
Se 0.725 0.340 0.004
Se 0.047 0.678 0.999
Se 0.051 0.648 0.509
Se 0.706 0.355 0.498
O 0.780 0.791 0.558
O 0.043 0.669 0.333
O 0.713 0.364 0.179
O 0.422 0.325 0.482
O 0.701 0.396 0.675
O 0.986 0.179 0.981
O 0.271 0.770 0.031
O 0.084 0.651 0.823
O 0.490 0.253 0.980
O 0.781 0.836 0.011
O 0.905 0.164 0.494
O 0.281 0.741 0.542
F 0.384 0.017 0.232
F 0.385 0.001 0.766
K has 6 to 9 O/F at 2.53–3.30 Å; Ca has 6 O/F at 2.22–2.32 Å; Pb has 5 O/F at 2.37–2.71 Å; Se has 3 O at 1.68–1.74 Å.

The relaxation of S7 on the coarser k-mesh, printed by the script:
step   energy/eV  volume/Å³  force/(eV/Å)  pressure/GPa  cycles
   1  -295.96523    439.678        0.7269         1.041       9
   2  -295.95664    430.925        0.7281         1.648      11
   3  -296.00915     438.49        0.0683        -0.092      14
   4  -296.00072    436.184        0.1785        -0.058      12
   5  -296.01167     437.27        0.0426         0.029      12
   6  -296.01108    437.168        0.0478         0.006      10
   7  -296.01256    437.254        0.0163        -0.015      10

VASP's OSZICAR for S7, on the final 5×3×3 k-mesh:
       N       E                     dE             d eps       ncg     rms          rms(c)
DAV:   1    -0.296022900373E+03   -0.29602E+03   -0.38028E+00  7920   0.147E+01    0.178E+00
DAV:   2    -0.296016422200E+03    0.64782E-02   -0.37822E-01  9992   0.395E+00    0.167E+00
DAV:   3    -0.296014713320E+03    0.17089E-02   -0.27720E-02 10040   0.101E+00    0.129E+00
DAV:   4    -0.296013009168E+03    0.17042E-02   -0.67091E-03 10272   0.599E-01    0.360E-01
DAV:   5    -0.296012651282E+03    0.35789E-03   -0.42434E-03 10408   0.393E-01    0.223E-01
DAV:   6    -0.296012724957E+03   -0.73675E-04   -0.93857E-04  9440   0.181E-01    0.987E-02
DAV:   7    -0.296012680930E+03    0.44027E-04   -0.16049E-04  8968   0.119E-01    0.441E-02
DAV:   8    -0.296012682199E+03   -0.12688E-05   -0.48188E-05  7072   0.463E-02
   1 F= -.29601268E+03 E0= -.29601268E+03  d E =-.427746E-45

S8, as DFT relaxed it:
P1; a 7.304, b 8.598, c 14.850, α 75.7, β 80.8, γ 78.0
K 0.494 0.507 0.997
K 0.994 0.507 0.997
K 0.495 0.494 0.757
K 0.819 0.182 0.925
K 0.656 0.825 0.837
K 0.169 0.832 0.070
K 0.494 0.507 0.497
K 0.995 0.507 0.497
K 0.493 0.520 0.238
K 0.808 0.177 0.423
K 0.332 0.188 0.158
K 0.179 0.836 0.571
Ca 0.989 0.506 0.747
Ca 0.999 0.507 0.248
Pb 0.347 0.168 0.664
Pb 0.641 0.845 0.331
Se 0.835 0.153 0.671
Se 0.669 0.849 0.089
Se 0.138 0.849 0.824
Se 0.319 0.164 0.905
Se 0.849 0.165 0.170
Se 0.676 0.844 0.584
Se 0.153 0.861 0.324
Se 0.312 0.169 0.411
O 0.049 0.751 0.758
O 0.964 0.867 0.913
O 0.024 0.147 0.081
O 0.170 0.334 0.856
O 0.485 0.141 0.811
O 0.888 0.283 0.727
O 0.818 0.679 0.138
O 0.494 0.888 0.667
O 0.683 0.311 0.119
O 0.551 0.779 0.024
O 0.437 0.235 0.970
O 0.305 0.703 0.876
O 0.347 0.749 0.377
O 0.986 0.856 0.418
O 0.002 0.158 0.577
O 0.205 0.356 0.357
O 0.495 0.125 0.328
O 0.937 0.262 0.237
O 0.782 0.657 0.637
O 0.503 0.872 0.184
O 0.641 0.264 0.618
O 0.559 0.799 0.506
O 0.428 0.215 0.489
O 0.100 0.729 0.268
F 0.226 0.505 0.130
F 0.761 0.508 0.865
F 0.226 0.502 0.629
F 0.762 0.512 0.366
K has 6 to 9 O/F at 2.52–3.32 Å; Ca has 6 O/F at 2.21–2.36 Å; Pb has 4 O at 2.39–2.52 Å; Se has 3 O at 1.68–1.72 Å.

The relaxation of S8 on the coarser k-mesh, printed by the script:
step   energy/eV  volume/Å³  force/(eV/Å)  pressure/GPa  cycles
   1  -591.88746    884.312        0.7214         1.053       9
   2  -591.88387    868.222        0.7121         1.612      13
   3  -591.98274    880.365        0.1388        -0.162      12
   4  -591.94878    876.706        0.2725         -0.23      13
   5  -591.99201    876.889        0.0932         0.124      12
   6  -591.99394    879.274        0.0609        -0.009      11
   7  -592.00041     878.57         0.043        -0.027      11
   8  -592.00042    878.277        0.0399        -0.002      10

VASP's OSZICAR for S8, on the final 3×3×2 k-mesh:
       N       E                     dE             d eps       ncg     rms          rms(c)
DAV:   1    -0.592037178049E+03   -0.59204E+03   -0.74603E+00  6750   0.143E+01    0.255E+00
DAV:   2    -0.592012595690E+03    0.24582E-01   -0.76213E-01  8700   0.417E+00    0.236E+00
DAV:   3    -0.592009023719E+03    0.35720E-02   -0.56763E-02  8670   0.103E+00    0.188E+00
DAV:   4    -0.592004338031E+03    0.46857E-02   -0.12141E-02  9165   0.579E-01    0.568E-01
DAV:   5    -0.592003173290E+03    0.11647E-02   -0.97206E-03  8925   0.402E-01    0.315E-01
DAV:   6    -0.592003310174E+03   -0.13688E-03   -0.23334E-03  8295   0.203E-01    0.164E-01
DAV:   7    -0.592003215270E+03    0.94904E-04   -0.38520E-04  8415   0.116E-01    0.788E-02
DAV:   8    -0.592003206521E+03    0.87490E-05   -0.99321E-05  6630   0.518E-02
   1 F= -.59200321E+03 E0= -.59200321E+03  d E =-.365937E-31

S9, as DFT relaxed it:
P1; a 9.575, b 9.853, c 11.066, α 73.0, β 89.8, γ 62.5
K 0.984 0.484 0.496
K 0.663 0.163 0.342
K 0.754 0.476 0.228
K 0.013 0.510 0.991
K 0.140 0.151 0.350
K 0.357 0.826 0.167
K 0.471 0.510 0.995
K 0.337 0.822 0.671
K 0.240 0.527 0.709
K 0.533 0.486 0.499
K 0.635 0.182 0.830
K 0.852 0.827 0.666
Ca 0.249 0.494 0.264
Ca 0.748 0.502 0.761
Pb 0.813 0.830 0.166
Pb 0.172 0.177 0.825
Se 0.572 0.866 0.895
Se 0.922 0.171 0.072
Se 0.581 0.830 0.420
Se 0.921 0.154 0.610
Se 0.080 0.815 0.397
Se 0.427 0.137 0.581
Se 0.072 0.843 0.930
Se 0.406 0.168 0.090
O 0.651 0.752 0.050
O 0.648 0.733 0.814
O 0.381 0.893 0.896
O 0.837 0.284 0.461
O 0.601 0.141 0.590
O 0.840 0.275 0.703
O 0.683 0.670 0.554
O 0.653 0.743 0.303
O 0.884 0.865 0.917
O 0.885 0.182 0.218
O 0.109 0.134 0.615
O 0.804 0.369 0.978
O 0.097 0.835 0.541
O 0.201 0.611 0.426
O 0.894 0.829 0.387
O 0.348 0.249 0.929
O 0.109 0.151 0.073
O 0.324 0.336 0.134
O 0.146 0.732 0.089
O 0.167 0.704 0.856
O 0.397 0.847 0.413
O 0.324 0.255 0.671
O 0.603 0.121 0.101
O 0.339 0.254 0.428
F 0.481 0.496 0.252
F 0.005 0.511 0.245
F 0.987 0.498 0.750
F 0.514 0.503 0.752
K has 6 to 11 O/F at 2.56–3.37 Å; Ca has 6 O/F at 2.24–2.34 Å; Pb has 6 O/F at 2.41–2.80 Å; Se has 3 O at 1.68–1.72 Å.

The relaxation of S9 on the coarser k-mesh, printed by the script:
step   energy/eV  volume/Å³  force/(eV/Å)  pressure/GPa  cycles
   1  -591.95611    880.173        0.7208         1.024       8
   2   -591.9421    862.669        0.7173         1.664      11
   3  -592.04872    877.288        0.1329        -0.145      14
   4  -592.03319    872.539        0.2264         0.001      11
   5  -592.05287    874.361         0.077         0.065      12
   6  -592.05343    874.517        0.0804         0.034      11
   7  -592.05713    874.567        0.0926        -0.007      10
   8  -592.05624    875.386        0.0598        -0.039      11
   9  -592.05962    874.691         0.025          0.02      11

VASP's OSZICAR for S9, on the final 3×3×3 k-mesh:
       N       E                     dE             d eps       ncg     rms          rms(c)
DAV:   1    -0.592088673596E+03   -0.59209E+03   -0.75070E+00  9375   0.143E+01    0.251E+00
DAV:   2    -0.592069145463E+03    0.19528E-01   -0.74383E-01 12285   0.395E+00    0.232E+00
DAV:   3    -0.592064798213E+03    0.43472E-02   -0.52121E-02 12000   0.987E-01    0.180E+00
DAV:   4    -0.592060672091E+03    0.41261E-02   -0.12224E-02 12870   0.552E-01    0.479E-01
DAV:   5    -0.592060151127E+03    0.52096E-03   -0.83479E-03 12450   0.322E-01    0.286E-01
DAV:   6    -0.592060188253E+03   -0.37125E-04   -0.14082E-03 11385   0.179E-01    0.123E-01
DAV:   7    -0.592060141250E+03    0.47002E-04   -0.17692E-04 11055   0.842E-02    0.445E-02
DAV:   8    -0.592060135156E+03    0.60942E-05   -0.52337E-05  8190   0.355E-02
   1 F= -.59206014E+03 E0= -.59206014E+03  d E =-.560118E-25

S11, as DFT relaxed it:
P1; a 9.590, b 9.879, c 11.115, α 71.4, β 88.5, γ 62.2
K 0.000 0.498 0.500
K 0.663 0.175 0.329
K 0.749 0.489 0.260
K 0.998 0.498 0.000
K 0.148 0.167 0.330
K 0.354 0.823 0.175
K 0.500 0.498 0.000
K 0.335 0.821 0.671
K 0.250 0.505 0.742
K 0.498 0.498 0.500
K 0.644 0.172 0.825
K 0.851 0.828 0.670
Ca 0.247 0.500 0.252
Ca 0.751 0.495 0.748
Pb 0.820 0.831 0.170
Pb 0.179 0.164 0.830
Se 0.584 0.838 0.904
Se 0.926 0.155 0.073
Se 0.574 0.852 0.421
Se 0.922 0.162 0.597
Se 0.077 0.833 0.403
Se 0.425 0.144 0.579
Se 0.072 0.841 0.927
Se 0.415 0.157 0.096
O 0.635 0.776 0.066
O 0.679 0.661 0.873
O 0.391 0.874 0.896
O 0.887 0.202 0.439
O 0.600 0.145 0.584
O 0.808 0.350 0.610
O 0.663 0.729 0.574
O 0.675 0.733 0.332
O 0.888 0.854 0.921
O 0.821 0.304 0.132
O 0.109 0.139 0.615
O 0.857 0.248 0.912
O 0.113 0.790 0.561
O 0.190 0.646 0.388
O 0.889 0.857 0.384
O 0.365 0.218 0.935
O 0.110 0.142 0.078
O 0.319 0.334 0.126
O 0.141 0.748 0.088
O 0.178 0.692 0.867
O 0.398 0.851 0.415
O 0.323 0.263 0.668
O 0.608 0.121 0.104
O 0.336 0.266 0.426
F 0.481 0.497 0.251
F 0.008 0.509 0.246
F 0.991 0.486 0.754
F 0.518 0.498 0.749
K has 6 to 10 O/F at 2.50–3.31 Å; Ca has 6 O/F at 2.23–2.34 Å; Pb has 6 O/F at 2.47–2.80 Å; Se has 3 O at 1.68–1.72 Å.

The relaxation of S11 on the coarser k-mesh, printed by the script:
step   energy/eV  volume/Å³  force/(eV/Å)  pressure/GPa  cycles
   1  -591.95271    877.682        0.7145         1.038       8
   2  -591.93749     860.21        0.7241         1.666      11
   3  -592.03587    875.868        0.1191        -0.199      14
   4   -592.0152    870.557        0.2333        -0.135      11
   5  -592.05042    872.103         0.055         0.135      11
   6  -592.04743    874.209        0.0528         -0.04      11
   7  -592.05388    873.349        0.0268        -0.024      11

VASP's OSZICAR for S11, on the final 3×3×3 k-mesh:
       N       E                     dE             d eps       ncg     rms          rms(c)
DAV:   1    -0.592070338427E+03   -0.59207E+03   -0.76137E+00  9390   0.146E+01    0.248E+00
DAV:   2    -0.592062514468E+03    0.78240E-02   -0.71810E-01 12180   0.378E+00    0.235E+00
DAV:   3    -0.592058975994E+03    0.35385E-02   -0.48514E-02 12225   0.989E-01    0.183E+00
DAV:   4    -0.592054337043E+03    0.46390E-02   -0.13976E-02 12810   0.565E-01    0.450E-01
DAV:   5    -0.592054042997E+03    0.29405E-03   -0.68612E-03 12720   0.333E-01    0.293E-01
DAV:   6    -0.592054101896E+03   -0.58899E-04   -0.13929E-03 11490   0.160E-01    0.126E-01
DAV:   7    -0.592054048622E+03    0.53274E-04   -0.18795E-04 10980   0.964E-02    0.527E-02
DAV:   8    -0.592054046019E+03    0.26031E-05   -0.66402E-05  8580   0.396E-02
   1 F= -.59205405E+03 E0= -.59205405E+03  d E =-.118332E-32

S14, as DFT relaxed it:
P1; a 5.543, b 9.622, c 9.639, α 117.9, β 103.6, γ 92.1
K 0.481 0.571 0.031
K 0.975 0.301 0.996
K 0.988 0.805 0.009
K 0.655 0.980 0.343
K 0.671 0.472 0.331
K 0.319 0.167 0.681
Ca 0.485 0.064 0.007
Pb 0.341 0.643 0.680
Se 0.163 0.745 0.353
Se 0.823 0.892 0.680
Se 0.812 0.392 0.648
Se 0.152 0.232 0.343
O 0.088 0.506 0.787
O 0.812 0.222 0.660
O 0.147 0.925 0.359
O 0.382 0.171 0.252
O 0.186 0.430 0.394
O 0.973 0.614 0.164
O 0.588 0.969 0.763
O 0.782 0.705 0.659
O 0.457 0.716 0.336
O 0.081 0.985 0.846
O 0.886 0.153 0.184
O 0.587 0.473 0.745
F 0.477 0.296 0.008
F 0.494 0.827 0.002
K has 6 to 9 O/F at 2.55–3.29 Å; Ca has 6 O/F at 2.23–2.32 Å; Pb has 5 O/F at 2.37–2.64 Å; Se has 3 O at 1.69–1.72 Å.

The relaxation of S14 on the coarser k-mesh, printed by the script:
step   energy/eV  volume/Å³  force/(eV/Å)  pressure/GPa  cycles
   1  -295.96018    438.037        0.7353         1.047       9
   2  -295.95379    429.323        0.7119         1.643      11
   3  -296.00637    436.016        0.1499        -0.068      12
   4  -295.99549    434.533        0.2093        -0.151      12
   5  -296.00916    435.307        0.0884         0.041      11
   6  -296.00992    434.896        0.0485         0.051      11
   7  -296.01163    435.258        0.0166        -0.063      11

VASP's OSZICAR for S14, on the final 5×3×3 k-mesh:
       N       E                     dE             d eps       ncg     rms          rms(c)
DAV:   1    -0.296023591911E+03   -0.29602E+03   -0.38093E+00  7968   0.146E+01    0.177E+00
DAV:   2    -0.296014802961E+03    0.87890E-02   -0.37216E-01  9952   0.394E+00    0.161E+00
DAV:   3    -0.296012917120E+03    0.18858E-02   -0.30096E-02 10008   0.102E+00    0.122E+00
DAV:   4    -0.296011515082E+03    0.14020E-02   -0.62559E-03 10016   0.554E-01    0.347E-01
DAV:   5    -0.296011249277E+03    0.26581E-03   -0.38087E-03 10480   0.357E-01    0.222E-01
DAV:   6    -0.296011321566E+03   -0.72289E-04   -0.82624E-04  9616   0.173E-01    0.880E-02
DAV:   7    -0.296011281168E+03    0.40398E-04   -0.16540E-04  9024   0.118E-01    0.437E-02
DAV:   8    -0.296011283805E+03   -0.26362E-05   -0.42580E-05  7016   0.429E-02
   1 F= -.29601128E+03 E0= -.29601128E+03  d E =-.216440-106

S16, as DFT relaxed it:
P1; a 7.227, b 7.444, c 8.758, α 75.3, β 73.7, γ 81.7
K 0.521 0.024 0.012
K 0.673 0.206 0.327
K 0.366 0.831 0.677
K 0.042 0.506 0.997
K 0.848 0.347 0.671
K 0.545 0.529 0.989
Ca 0.016 0.014 0.002
Pb 0.199 0.668 0.333
Se 0.859 0.872 0.669
Se 0.684 0.689 0.355
Se 0.352 0.336 0.658
Se 0.171 0.175 0.341
O 0.892 0.857 0.859
O 0.736 0.685 0.700
O 0.685 0.050 0.652
O 0.301 0.369 0.270
O 0.860 0.511 0.339
O 0.122 0.152 0.169
O 0.413 0.381 0.815
O 0.192 0.170 0.748
O 0.198 0.532 0.611
O 0.803 0.875 0.236
O 0.349 0.004 0.365
O 0.546 0.651 0.236
F 0.794 0.254 0.997
F 0.256 0.783 0.008
K has 6 to 9 O/F at 2.52–3.27 Å; Ca has 6 O/F at 2.23–2.33 Å; Pb has 5 O/F at 2.39–2.84 Å; Se has 3 O at 1.68–1.73 Å.

The relaxation of S16 on the coarser k-mesh, printed by the script:
step   energy/eV  volume/Å³  force/(eV/Å)  pressure/GPa  cycles
   1  -295.93609    439.018        0.6998         1.068      10
   2  -295.92952     430.28        0.7097         1.678      11
   3  -295.98449    437.267        0.0778        -0.092      12
   4  -295.97235    435.544        0.2196        -0.165      13
   5   -295.9897    436.174        0.0395         0.056      12

VASP's OSZICAR for S16, on the final 4×3×3 k-mesh:
       N       E                     dE             d eps       ncg     rms          rms(c)
DAV:   1    -0.296003924113E+03   -0.29600E+03   -0.36968E+00  6632   0.147E+01    0.176E+00
DAV:   2    -0.295999642190E+03    0.42819E-02   -0.38446E-01  8144   0.408E+00    0.153E+00
DAV:   3    -0.295997986189E+03    0.16560E-02   -0.33816E-02  8440   0.105E+00    0.114E+00
DAV:   4    -0.295996447247E+03    0.15389E-02   -0.73756E-03  8600   0.686E-01    0.371E-01
DAV:   5    -0.295996002456E+03    0.44479E-03   -0.41002E-03  8344   0.430E-01    0.196E-01
DAV:   6    -0.295996144259E+03   -0.14180E-03   -0.17860E-03  8536   0.239E-01    0.111E-01
DAV:   7    -0.295996053071E+03    0.91188E-04   -0.28335E-04  7256   0.160E-01    0.545E-02
DAV:   8    -0.295996060712E+03   -0.76407E-05   -0.10449E-04  6328   0.560E-02    0.104E-02
DAV:   9    -0.295996059438E+03    0.12743E-05   -0.69634E-06  4016   0.314E-02
   1 F= -.29599606E+03 E0= -.29599606E+03  d E =-.494468E-41

S688, as DFT relaxed it:
P1; a 5.641, b 9.507, c 16.447, α 90.7, β 91.8, γ 91.2
K 0.582 0.261 0.259
K 0.065 0.768 0.087
K 0.097 0.250 0.425
K 0.581 0.765 0.241
K 0.075 0.778 0.412
K 0.602 0.255 0.579
K 0.568 0.774 0.585
K 0.087 0.261 0.764
K 0.085 0.761 0.744
K 0.595 0.253 0.924
K 0.103 0.259 0.081
K 0.575 0.769 0.909
Ca 0.085 0.995 0.918
Ca 0.585 0.997 0.416
Pb 0.580 0.493 0.745
Pb 0.076 0.495 0.252
Se 0.590 0.017 0.081
Se 0.076 0.560 0.919
Se 0.082 0.521 0.582
Se 0.583 0.029 0.754
Se 0.571 0.562 0.417
Se 0.092 0.020 0.582
Se 0.080 0.030 0.253
Se 0.578 0.517 0.081
O 0.382 0.997 0.827
O 0.080 0.210 0.250
O 0.378 0.507 0.608
O 0.550 0.693 0.072
O 0.068 0.740 0.918
O 0.611 0.193 0.094
O 0.802 0.513 0.880
O 0.778 0.988 0.004
O 0.258 0.528 0.841
O 0.318 0.995 0.035
O 0.846 0.997 0.802
O 0.949 0.490 0.673
O 0.408 0.480 0.162
O 0.053 0.697 0.573
O 0.345 0.001 0.301
O 0.586 0.208 0.750
O 0.107 0.196 0.597
O 0.568 0.743 0.417
O 0.828 0.997 0.531
O 0.710 0.530 0.329
O 0.290 0.996 0.508
O 0.283 0.519 0.393
O 0.862 0.505 0.119
O 0.881 0.996 0.326
F 0.090 0.733 0.244
F 0.598 0.230 0.421
F 0.096 0.227 0.923
F 0.590 0.731 0.742
K has 7 to 9 O/F at 2.60–3.35 Å; Ca has 6 O/F at 2.21–2.42 Å; Pb has 6 O/F at 2.27–2.71 Å; Se has 3 O at 1.69–1.72 Å.

The relaxation of S688 on the coarser k-mesh, printed by the script:
step   energy/eV  volume/Å³  force/(eV/Å)  pressure/GPa  cycles
   1  -591.22827    885.334        0.7651         1.109      11
   2  -591.20162    867.736         0.762         1.834      11
   3  -591.31783    882.335        0.0437        -0.002      14
   4   -591.2811    881.037         0.231         -0.22      12
   5  -591.32275    881.338        0.0243         0.045      11

VASP's OSZICAR for S688, on the final 4×3×2 k-mesh:
       N       E                     dE             d eps       ncg     rms          rms(c)
DAV:   1    -0.591392887608E+03   -0.59139E+03   -0.74580E+00  9915   0.144E+01    0.270E+00
DAV:   2    -0.591337080103E+03    0.55808E-01   -0.79310E-01 11700   0.456E+00    0.222E+00
DAV:   3    -0.591332410489E+03    0.46696E-02   -0.81753E-02 12510   0.113E+00    0.171E+00
DAV:   4    -0.591328690948E+03    0.37195E-02   -0.13001E-02 12255   0.686E-01    0.649E-01
DAV:   5    -0.591326769442E+03    0.19215E-02   -0.11559E-02 12585   0.487E-01    0.291E-01
DAV:   6    -0.591327113264E+03   -0.34382E-03   -0.44158E-03 12285   0.265E-01    0.162E-01
DAV:   7    -0.591326877921E+03    0.23534E-03   -0.63658E-04 11235   0.161E-01    0.885E-02
DAV:   8    -0.591326866981E+03    0.10940E-04   -0.25237E-04 10935   0.645E-02    0.197E-02
DAV:   9    -0.591326856439E+03    0.10542E-04   -0.19630E-05  6435   0.301E-02
   1 F= -.59132686E+03 E0= -.59132686E+03  d E =-.780329E-90

S711, as DFT relaxed it:
P1; a 5.656, b 9.495, c 16.475, α 90.5, β 90.4, γ 91.5
K 0.635 0.870 0.660
K 0.136 0.349 0.504
K 0.133 0.372 0.172
K 0.623 0.880 0.994
K 0.119 0.873 0.836
K 0.627 0.357 0.333
K 0.130 0.871 0.151
K 0.641 0.363 0.010
K 0.633 0.369 0.678
K 0.109 0.885 0.491
K 0.613 0.880 0.339
K 0.122 0.372 0.830
Ca 0.129 0.138 0.998
Ca 0.627 0.134 0.501
Pb 0.632 0.639 0.174
Pb 0.136 0.636 0.662
Se 0.619 0.118 0.836
Se 0.645 0.569 0.502
Se 0.137 0.099 0.664
Se 0.122 0.610 0.333
Se 0.120 0.113 0.334
Se 0.144 0.574 0.999
Se 0.636 0.102 0.163
Se 0.624 0.616 0.836
O 0.141 0.919 0.667
O 0.149 0.434 0.344
O 0.814 0.148 0.914
O 0.521 0.603 0.593
O 0.935 0.612 0.519
O 0.353 0.139 0.882
O 0.247 0.638 0.240
O 0.927 0.123 0.591
O 0.826 0.625 0.313
O 0.391 0.139 0.614
O 0.644 0.387 0.502
O 0.629 0.942 0.823
O 0.632 0.922 0.167
O 0.639 0.440 0.846
O 0.337 0.137 0.406
O 0.941 0.607 0.071
O 0.407 0.622 0.043
O 0.872 0.132 0.390
O 0.821 0.651 0.760
O 0.425 0.130 0.092
O 0.355 0.633 0.789
O 0.891 0.137 0.112
O 0.150 0.393 0.001
O 0.122 0.937 0.318
F 0.619 0.399 0.177
F 0.606 0.901 0.497
F 0.114 0.397 0.672
F 0.115 0.905 0.992
K has 7 to 9 O/F at 2.59–3.22 Å; Ca has 6 O/F at 2.21–2.42 Å; Pb has 6 O/F at 2.28–2.69 Å; Se has 3 O at 1.69–1.72 Å.

The relaxation of S711 on the coarser k-mesh, printed by the script:
step   energy/eV  volume/Å³  force/(eV/Å)  pressure/GPa  cycles
   1  -591.21146    888.161        0.7669         1.104      11
   2  -591.18536    870.513        0.7707           1.8      14
   3  -591.29883    885.813        0.0825        -0.045      14
   4  -591.25756     883.21        0.2572        -0.238      12
   5  -591.30676    884.639        0.0452         0.008      12
   6  -591.30636    884.411        0.0444         0.001      10
   7  -591.30958    884.434         0.031        -0.035      10

VASP's OSZICAR for S711, on the final 4×3×2 k-mesh:
       N       E                     dE             d eps       ncg     rms          rms(c)
DAV:   1    -0.591347048523E+03   -0.59135E+03   -0.74922E+00  9645   0.145E+01    0.251E+00
DAV:   2    -0.591324724476E+03    0.22324E-01   -0.72014E-01 12000   0.406E+00    0.227E+00
DAV:   3    -0.591320026035E+03    0.46984E-02   -0.54307E-02 12105   0.978E-01    0.179E+00
DAV:   4    -0.591314632450E+03    0.53936E-02   -0.14021E-02 11970   0.626E-01    0.535E-01
DAV:   5    -0.591313895227E+03    0.73722E-03   -0.10455E-02 12645   0.385E-01    0.321E-01
DAV:   6    -0.591314038386E+03   -0.14316E-03   -0.21808E-03 11985   0.202E-01    0.133E-01
DAV:   7    -0.591313941112E+03    0.97274E-04   -0.36380E-04 11370   0.129E-01    0.783E-02
DAV:   8    -0.591313932048E+03    0.90639E-05   -0.10523E-04  9225   0.521E-02
   1 F= -.59131393E+03 E0= -.59131393E+03  d E =-.254714E-85
